# A search for the easiest hydrolysis for S634: Li2Cr2AsBr5

Its self-consistent runs, the preliminary ones and those for corrections included. Energies and band edges depend on the cutoff and k-points, and different programs and functionals share no zero
| Program | Functional | Cutoff (eV) | Cell | Å³/atom | k-points | Energy (eV) | Pressure (GPa) | Largest force (eV/Å) |
| --- | --- | --- | --- | --- | --- | --- | --- | --- |
| VASP | r2scan+rvv10 (spin) | 500 | Cr2As2 | 17.035 | 10 | −63.15296 |  | 0.0000 |
| VASP | r2scan+rvv10 (spin) | 600 | Cr2As2 | 16.825 | 21 | −63.16899 | −0.046 | 0.0000 |
| VASP | r2scan+rvv10 (spin) | 500 | Cr2As2 | 16.825 | 48 | −63.05713 |  | 0.0000 |
| VASP | r2scan+rvv10 (spin) | 500 | Cr2As2 | 16.825 | 48 | −63.13677 |  | 0.0000 |
| VASP | r2scan+rvv10 (spin) | 500 | Cr4As4 | 16.825 | 62 | −126.16282 |  | 0.4592 |
| VASP | r2scan+rvv10 (spin) | 500 | Cr2As2 | 16.825 | 56 | −63.13939 |  | 0.0000 |
| VASP | r2scan+rvv10 (spin) | 500 | Cr4As4 | 16.825 | 72 | −126.08857 |  | 0.0949 |
| VASP | r2scan+rvv10 (spin) | 500 | Cr4As4 | 16.825 | 72 | −126.21625 |  | 0.1331 |
| VASP | r2scan+rvv10 (spin) | 600 | Cr2As2 | 16.505 | 21 | −63.23764 | −0.029 | 0.0000 |
| VASP | r2scan+rvv10 (spin) | 600 | Cr2As2 | 16.508 | 21 | −63.23779 | 0.079 | 0.0000 |
| VASP | r2scan+rvv10 (spin) | 600 | Cr2As2 | 16.508 | 144 | −63.23850 | −0.001 | 0.0000 |
| VASP | r2scan+rvv10 (spin) | 600 | Cr2As2 | 16.825 | 135 | −63.17281 | 0.034 | 0.0000 |
| VASP | r2scan+rvv10 (spin) | 500 | Cr2As2 | 17.035 | 48 | −63.13419 |  | 0.0000 |
| VASP | r2scan+rvv10 (spin) | 500 | Cr2As2 | 17.035 | 48 | −63.01697 |  | 0.0000 |
| VASP | r2scan+rvv10 (spin) | 500 | Cr4As4 | 17.035 | 62 | −126.13546 |  | 0.4251 |
| VASP | r2scan+rvv10 (spin) | 500 | Cr2As2 | 17.035 | 56 | −63.13803 |  | 0.0000 |
| VASP | r2scan+rvv10 (spin) | 600 | Cr4As4 | 16.454 | 17 | −126.33885 | 0.027 | 0.0240 |
| VASP | r2scan+rvv10 (spin) | 600 | Cr4As4 | 16.454 | 77 | −126.33026 | 0.144 | 0.0300 |
| VASP | r2scan+rvv10 (spin) | 500 | Cr2As2 | 16.508 | 48 | −62.97388 |  | 0.0000 |
| VASP | r2scan+rvv10 (spin) | 500 | Cr2As2 | 16.508 | 48 | −63.20445 |  | 0.0000 |
| VASP | r2scan+rvv10 (spin) | 500 | Cr4As4 | 16.508 | 62 | −125.88849 |  | 0.7941 |
| VASP | r2scan+rvv10 (spin) | 500 | Cr2As2 | 16.508 | 56 | −62.97702 |  | 0.0000 |
| VASP | r2scan+rvv10 (spin) | 600 | Cr4As4 | 16.474 | 17 | −126.33800 | −0.006 | 0.0018 |
| VASP | r2scan+rvv10 (spin) | 600 | Cr4As4 | 16.462 | 17 | −126.33887 | 0.097 | 0.0014 |
| VASP | r2scan+rvv10 (spin) | 600 | Cr4As4 | 16.462 | 77 | −126.33048 | 0.087 | 0.0086 |
| VASP | r2scan+rvv10 (spin) | 500 | Cr2Br6 | 28.369 | 5 | −119.93638 |  | 0.0331 |
| VASP | r2scan+rvv10 (spin) | 600 | Cr2Br6 | 26.500 | 4 | −120.01671 | −0.011 | 0.0011 |
| VASP | r2scan+rvv10 | 500 | Cr2Br6 | 26.500 | 5 | −114.64645 |  | 0.4877 |
| VASP | r2scan+rvv10 (spin) | 500 | Cr2Br6 | 26.500 | 5 | −119.98252 |  | 0.0051 |
| VASP | r2scan+rvv10 (spin) | 500 | Cr2Br6 | 26.500 | 5 | −119.95064 |  | 0.0162 |
| VASP | r2scan+rvv10 (spin) | 500 | Cr4Br12 | 26.500 | 4 | −239.95927 |  | 0.0068 |
| VASP | r2scan+rvv10 (spin) | 500 | Cr2Br6 | 26.500 | 8 | −119.98246 |  | 0.0043 |
| VASP | r2scan+rvv10 (spin) | 500 | Cr4Br12 | 26.500 | 4 | −239.89884 |  | 0.0159 |
| VASP | r2scan+rvv10 (spin) | 600 | Cr2Br6 | 26.500 | 19 | −120.01570 | 0.071 | 0.0032 |
| VASP | r2scan+rvv10 (spin) | 500 | Li1Br1 | 20.878 | 10 | −20.60768 |  | 0.0000 |
| VASP | r2scan+rvv10 | 600 | Li1Br1 | 20.242 | 8 | −20.60864 | 0.021 | 0.0000 |
| VASP | r2scan+rvv10 | 600 | Li1Br1 | 20.242 | 29 | −20.61835 | −0.082 | 0.0000 |
| VASP | r2scan+rvv10 (spin) | 500 | Cr4As4 | 17.198 | 12 | −126.29397 |  | 0.0403 |
| VASP | r2scan+rvv10 (spin) | 600 | Cr4As4 | 16.804 | 16 | −126.35345 | −0.010 | 0.0046 |
| VASP | r2scan+rvv10 (spin) | 500 | Cr4As4 | 16.804 | 40 | −126.21651 |  | 0.1267 |
| VASP | r2scan+rvv10 (spin) | 500 | Cr4As4 | 16.804 | 40 | −126.27616 |  | 0.0069 |
| VASP | r2scan+rvv10 (spin) | 500 | Cr4As4 | 16.804 | 40 | −126.10564 |  | 0.0912 |
| VASP | r2scan+rvv10 (spin) | 500 | Cr4As4 | 16.804 | 40 | −126.10186 |  | 0.0050 |
| VASP | r2scan+rvv10 (spin) | 500 | Cr8As8 | 16.804 | 53 | −252.35322 |  | 0.4127 |
| VASP | r2scan+rvv10 (spin) | 500 | Cr4As4 | 16.804 | 48 | −126.27965 |  | 0.0109 |
| VASP | r2scan+rvv10 (spin) | 500 | Cr8As8 | 16.804 | 36 | −252.20246 |  | 0.1011 |
| VASP | r2scan+rvv10 (spin) | 500 | Cr4As4 | 16.804 | 46 | −126.28411 |  | 0.0016 |
| VASP | r2scan+rvv10 (spin) | 500 | Cr8As8 | 16.804 | 30 | −252.12282 |  | 0.3834 |
| VASP | r2scan+rvv10 (spin) | 500 | Cr4As4 | 16.804 | 48 | −126.27938 |  | 0.0082 |
| VASP | r2scan+rvv10 (spin) | 600 | Cr4As4 | 16.508 | 16 | −126.46461 | 0.080 | 0.0061 |
| VASP | r2scan+rvv10 (spin) | 600 | Cr4As4 | 16.554 | 18 | −126.47375 | −0.088 | 0.0086 |
| VASP | r2scan+rvv10 (spin) | 600 | Cr4As4 | 16.554 | 75 | −126.47436 | −0.288 | 0.0062 |
| VASP | r2scan+rvv10 (spin) | 600 | Cr4As4 | 16.804 | 72 | −126.34653 | 0.158 | 0.0036 |
| VASP | r2scan+rvv10 (spin) | 500 | Cr4As4 | 17.198 | 40 | −126.23520 |  | 0.0303 |
| VASP | r2scan+rvv10 (spin) | 500 | Cr4As4 | 17.198 | 40 | −126.02494 |  | 0.0778 |
| VASP | r2scan+rvv10 (spin) | 500 | Cr4As4 | 17.198 | 40 | −126.17610 |  | 0.0930 |
| VASP | r2scan+rvv10 (spin) | 600 | Cr4As4 | 16.414 | 16 | −126.36584 | 0.047 | 0.0118 |
| VASP | r2scan+rvv10 (spin) | 600 | Cr4As4 | 16.414 | 72 | −126.36184 | 0.259 | 0.0135 |
| VASP | r2scan+rvv10 (spin) | 500 | Cr4As4 | 16.554 | 40 | −125.93014 |  | 0.0119 |
| VASP | r2scan+rvv10 (spin) | 500 | Cr4As4 | 16.554 | 40 | −126.09477 |  | 0.0491 |
| VASP | r2scan+rvv10 (spin) | 500 | Cr4As4 | 16.554 | 40 | −125.55399 |  | 0.1756 |
| VASP | r2scan+rvv10 (spin) | 500 | Cr4As4 | 16.554 | 40 | −126.39313 |  | 0.0056 |
| VASP | r2scan+rvv10 (spin) | 500 | Cr8As8 | 16.554 | 33 | −252.17368 |  | 0.1579 |
| VASP | r2scan+rvv10 (spin) | 500 | Cr4As4 | 16.554 | 46 | −125.92228 |  | 0.0159 |
| VASP | r2scan+rvv10 (spin) | 500 | Cr8As8 | 16.554 | 30 | −252.10234 |  | 0.6568 |
| VASP | r2scan+rvv10 (spin) | 500 | Cr4As4 | 16.554 | 48 | −125.92311 |  | 0.0028 |
| VASP | r2scan+rvv10 (spin) | 500 | Cr2Br6 | 31.342 | 5 | −119.78610 |  | 0.0491 |
| VASP | r2scan+rvv10 (spin) | 600 | Cr2Br6 | 26.516 | 4 | −120.01692 | −0.065 | 0.0121 |
| VASP | r2scan+rvv10 (spin) | 600 | Cr2Br6 | 26.515 | 4 | −120.01677 | 0.003 | 0.0026 |
| VASP | r2scan+rvv10 | 500 | Cr2Br6 | 26.515 | 5 | −114.64649 |  | 0.4923 |
| VASP | r2scan+rvv10 (spin) | 500 | Cr2Br6 | 26.515 | 5 | −119.98249 |  | 0.0044 |
| VASP | r2scan+rvv10 (spin) | 500 | Cr2Br6 | 26.515 | 5 | −119.95058 |  | 0.0202 |
| VASP | r2scan+rvv10 (spin) | 500 | Cr4Br12 | 26.515 | 4 | −239.95920 |  | 0.0054 |
| VASP | r2scan+rvv10 (spin) | 500 | Cr2Br6 | 26.515 | 8 | −119.98245 |  | 0.0040 |
| VASP | r2scan+rvv10 (spin) | 500 | Cr4Br12 | 26.515 | 4 | −239.89869 |  | 0.0189 |
| VASP | r2scan+rvv10 (spin) | 600 | Cr2Br6 | 26.515 | 19 | −120.01572 | 0.069 | 0.0012 |
| VASP | r2scan+rvv10 (spin) | 500 | Cr2Br6 | 31.342 | 14 | −119.78608 |  | 0.0490 |
| VASP | r2scan+rvv10 (spin) | 500 | Cr2Br6 | 31.342 | 14 | −119.75584 |  | 0.0468 |
| VASP | r2scan+rvv10 (spin) | 500 | Cr4Br12 | 31.342 | 8 | −239.57105 |  | 0.0500 |
| VASP | r2scan+rvv10 (spin) | 500 | Li5Cr1Br8 | 22.853 | 7 | −163.01836 |  | 0.0618 |
| VASP | r2scan+rvv10 (spin) | 600 | Li5Cr1Br8 | 22.513 | 5 | −163.02250 | 0.004 | 0.0132 |
| VASP | r2scan+rvv10 | 500 | Li5Cr1Br8 | 22.513 | 7 | −159.95275 |  | 0.2391 |
| VASP | r2scan+rvv10 (spin) | 500 | Li5Cr1Br8 | 22.513 | 7 | −163.02777 |  | 0.0129 |
| VASP | r2scan+rvv10 (spin) | 500 | Li10Cr2Br16 | 22.513 | 6 | −326.05389 |  | 0.0160 |
| VASP | r2scan+rvv10 (spin) | 500 | Li5Cr1Br8 | 22.513 | 10 | −163.02718 |  | 0.0129 |
| VASP | r2scan+rvv10 (spin) | 600 | Li5Cr1Br8 | 22.513 | 18 | −163.06741 | −0.060 | 0.0140 |
| VASP | r2scan+rvv10 | 600 | O1H2 | 650.000 | 1 | −15.06425 | −0.002 | 0.0013 |
| VASP | r2scan+rvv10 | 600 | O1H2 | 650.000 | 1 | −15.06427 | −0.002 | 0.0012 |
| VASP | r2scan+rvv10 | 600 | As1H3 | 487.500 | 1 | −23.92484 | −0.003 | 0.0040 |
| VASP | r2scan+rvv10 | 600 | As1H3 | 487.500 | 1 | −23.92484 | −0.003 | 0.0041 |
| VASP | r2scan+rvv10 (spin) | 500 | Cr4O6 | 9.773 | 13 | −125.14555 |  | 0.0436 |
| VASP | r2scan+rvv10 (spin) | 600 | Cr4O6 | 9.686 | 10 | −125.20748 | 0.102 | 0.0005 |
| VASP | r2scan+rvv10 | 500 | Cr4O6 | 9.686 | 13 | −117.00098 |  | 1.2994 |
| VASP | r2scan+rvv10 (spin) | 500 | Cr4O6 | 9.686 | 13 | −125.14691 |  | 0.0029 |
| VASP | r2scan+rvv10 (spin) | 500 | Cr4O6 | 9.686 | 13 | −125.13954 |  | 0.4577 |
| VASP | r2scan+rvv10 (spin) | 500 | Cr4O6 | 9.686 | 13 | −125.25606 |  | 0.2017 |
| VASP | r2scan+rvv10 (spin) | 500 | Cr4O6 | 9.686 | 13 | −125.39213 |  | 0.3998 |
| VASP | r2scan+rvv10 (spin) | 500 | Cr8O12 | 9.686 | 16 | −250.62409 |  | 0.5019 |
| VASP | r2scan+rvv10 (spin) | 600 | Cr4O6 | 9.569 | 10 | −125.51719 | 0.011 | 0.0075 |
| VASP | r2scan+rvv10 (spin) | 600 | Cr8O12 | 9.587 | 8 | −250.88161 | 0.010 | 0.0080 |
| VASP | r2scan+rvv10 (spin) | 500 | Cr6Br18 | 28.510 | 3 | −359.78870 |  | 0.0542 |
| VASP | r2scan+rvv10 (spin) | 600 | Cr6Br18 | 26.722 | 3 | −360.03173 | −0.064 | 0.0144 |
| VASP | r2scan+rvv10 | 500 | Cr6Br18 | 26.722 | 3 | −343.94819 |  | 0.4734 |
| VASP | r2scan+rvv10 (spin) | 500 | Cr6Br18 | 26.722 | 3 | −359.93209 |  | 0.0177 |
| VASP | r2scan+rvv10 (spin) | 500 | Cr6Br18 | 26.722 | 3 | −359.84186 |  | 0.0116 |
| VASP | r2scan+rvv10 (spin) | 500 | Cr6Br18 | 26.722 | 4 | −359.93154 |  | 0.0173 |
| VASP | r2scan+rvv10 (spin) | 600 | Cr6Br18 | 26.722 | 9 | −360.03377 | −0.041 | 0.0161 |
